# Searches of neighbouring compositions: KY6AgAuBr21

DFT here is VASP in r²SCAN+rVV10. “The potential” is a learned interatomic potential.

KY3AgAuBr12, as DFT relaxed it:
P1; a 6.654, b 7.118, c 12.792, α 90.0, β 90.0, γ 92.0
K 0.993 0.999 0.684
Y 0.493 0.000 0.012
Y 0.494 0.000 0.333
Y 0.495 0.500 0.506
Ag 0.494 0.499 0.815
Au 0.493 0.500 0.035
Br 0.731 0.330 0.350
Br 0.258 0.670 0.350
Br 0.203 0.699 0.026
Br 0.740 0.829 0.484
Br 0.259 0.151 0.178
Br 0.728 0.850 0.178
Br 0.722 0.821 0.866
Br 0.265 0.178 0.865
Br 0.250 0.171 0.485
Br 0.783 0.302 0.025
Br 0.251 0.637 0.658
Br 0.742 0.366 0.658
K has 6 Br at 3.16–3.28 Å; Y has 6 Br at 2.74–2.87 Å; Ag has 4 Br at 2.77–2.78 Å; Au has 2 Br at 2.43 Å.

The relaxation of KY3AgAuBr12 on the coarser k-mesh, printed by the script:
step   energy/eV  volume/Å³  force/(eV/Å)  pressure/GPa  cycles
   1  -323.71147    600.071        0.2396         0.503      14
   2  -323.71073    612.143        0.2362         0.208      15
   3  -323.73046    605.593        0.0074         0.003      12

VASP's OSZICAR for KY3AgAuBr12, on the final 4×3×2 k-mesh:
       N       E                     dE             d eps       ncg     rms          rms(c)
DAV:   1    -0.323776009680E+03   -0.32378E+03   -0.32298E+00  4152   0.148E+01    0.547E+00
DAV:   2    -0.323738672022E+03    0.37338E-01   -0.28295E-01  5456   0.370E+00    0.295E+00
DAV:   3    -0.323733458755E+03    0.52133E-02   -0.12307E-01  5232   0.277E+00    0.136E+00
DAV:   4    -0.323733349085E+03    0.10967E-03   -0.19810E-02  4872   0.684E-01    0.131E+00
DAV:   5    -0.323732254823E+03    0.10943E-02   -0.10260E-02  5640   0.147E+00    0.770E-01
DAV:   6    -0.323733900168E+03   -0.16453E-02   -0.22599E-02  5456   0.145E+00    0.764E-01
DAV:   7    -0.323730931087E+03    0.29691E-02   -0.71332E-03  5312   0.108E+00    0.429E-01
DAV:   8    -0.323730688668E+03    0.24242E-03   -0.51247E-03  5656   0.484E-01    0.235E-01
DAV:   9    -0.323730818561E+03   -0.12989E-03   -0.24001E-04  5024   0.147E-01    0.180E-01
DAV:  10    -0.323730744149E+03    0.74411E-04   -0.28936E-04  5536   0.241E-01    0.416E-02
DAV:  11    -0.323730769208E+03   -0.25059E-04   -0.41351E-04  5312   0.181E-01    0.716E-02
DAV:  12    -0.323730758881E+03    0.10327E-04   -0.40139E-05  3928   0.481E-02    0.437E-02
DAV:  13    -0.323730751001E+03    0.78793E-05   -0.52372E-06  2112   0.326E-02    0.198E-02
DAV:  14    -0.323730747468E+03    0.35330E-05   -0.83863E-06  2448   0.268E-02
   1 F= -.32373075E+03 E0= -.32373075E+03  d E =-.742848E-27

KY4AgAuBr15, as DFT relaxed it:
P1; a 4.141, b 6.805, c 26.540, α 87.5, β 90.0, γ 72.4
K 0.548 0.377 0.294
Y 0.065 0.346 0.946
Y 0.090 0.294 0.139
Y 0.804 0.863 0.418
Y 0.936 0.597 0.689
Ag 0.497 0.481 0.819
Au 0.868 0.735 0.552
Br 0.181 0.111 0.233
Br 0.987 0.504 0.043
Br 0.868 0.737 0.322
Br 0.456 0.565 0.169
Br 0.439 0.592 0.447
Br 0.162 0.149 0.388
Br 0.035 0.400 0.596
Br 0.701 0.071 0.509
Br 0.577 0.314 0.716
Br 0.700 0.074 0.972
Br 0.302 0.867 0.658
Br 0.861 0.753 0.783
Br 0.136 0.204 0.850
Br 0.718 0.036 0.110
Br 0.421 0.635 0.921
K has 7 Br at 3.18–3.53 Å; Y has 6 Br at 2.70–2.86 Å; Ag has 6 Br at 2.84–2.99 Å; Au has 2 Br at 2.41 Å.

The relaxation of KY4AgAuBr15 on the coarser k-mesh, printed by the script:
step   energy/eV  volume/Å³  force/(eV/Å)  pressure/GPa  cycles
   1  -391.23822    705.791        0.1831         0.567      12
   2  -391.23787    719.994         0.182         0.256      13
   3  -391.26101    712.147        0.0102        -0.005      12

VASP's OSZICAR for KY4AgAuBr15, on the final 6×4×1 k-mesh:
       N       E                     dE             d eps       ncg     rms          rms(c)
DAV:   1    -0.391386791709E+03   -0.39139E+03   -0.38579E+00  5056   0.175E+01    0.512E+00
DAV:   2    -0.391345205184E+03    0.41587E-01   -0.56516E-01  5920   0.498E+00    0.279E+00
DAV:   3    -0.391328252793E+03    0.16952E-01   -0.18413E-01  5840   0.458E+00    0.123E+00
DAV:   4    -0.391331565499E+03   -0.33127E-02   -0.70052E-02  5720   0.126E+00    0.122E+00
DAV:   5    -0.391329318981E+03    0.22465E-02   -0.20903E-02  6208   0.151E+00    0.421E-01
DAV:   6    -0.391329622238E+03   -0.30326E-03   -0.68812E-03  5632   0.356E-01    0.300E-01
DAV:   7    -0.391329214307E+03    0.40793E-03   -0.15334E-03  6264   0.370E-01    0.226E-01
DAV:   8    -0.391329172505E+03    0.41802E-04   -0.15852E-03  6112   0.306E-01    0.368E-02
DAV:   9    -0.391329201646E+03   -0.29142E-04   -0.16464E-04  5760   0.834E-02    0.115E-02
DAV:  10    -0.391329198849E+03    0.27974E-05   -0.63525E-06  2936   0.479E-02
   1 F= -.39132920E+03 E0= -.39132920E+03  d E =-.372804E-31

The lowest states of the two searches for KY5AgAuBr18, in the potential:
group  atoms  Å³/atom  meV/atom
P-1       52    33.10       0.0
P1        52    33.34       0.2
P1        52    33.34       2.6
P-1       52    33.33       3.5
P1        52    33.14       3.5
P1        52    33.53       3.5
P1        52    33.44       4.6
P1        52    33.37       5.0
P1        52    33.22       5.6
P1        52    33.39       5.9
P1        52    33.51       5.9
P1        52    33.31       5.9

The lowest of them:
P1; a 7.121, b 12.730, c 20.283, α 107.9, β 99.8, γ 90.5
K 0.116 0.451 0.230
K 0.451 0.457 0.930
Y 0.276 0.617 0.577
Y 0.631 0.278 0.250
Y 0.937 0.631 0.912
Y 0.440 0.798 0.910
Y 0.128 0.111 0.252
Y 0.293 0.291 0.584
Y 0.791 0.121 0.584
Y 0.121 0.791 0.251
Y 0.447 0.117 0.911
Y 0.779 0.788 0.578
Ag 0.939 0.319 0.904
Ag 0.629 0.589 0.257
Au 0.620 0.812 0.252
Au 0.948 0.096 0.909
Br 0.155 0.828 0.991
Br 0.822 0.472 0.336
Br 0.994 0.675 0.660
Br 0.662 0.697 0.999
Br 0.340 0.312 0.331
Br 0.467 0.500 0.663
Br 0.722 0.743 0.828
Br 0.471 0.387 0.159
Br 0.556 0.595 0.494
Br 0.097 0.522 0.002
Br 0.846 0.166 0.334
Br 0.495 0.810 0.660
Br 0.228 0.597 0.831
Br 0.103 0.408 0.499
Br 0.905 0.211 0.162
Br 0.249 0.913 0.827
Br 0.413 0.081 0.171
Br 0.058 0.726 0.494
Br 0.688 0.296 0.994
Br 0.319 0.996 0.335
Br 0.512 0.182 0.667
Br 0.204 0.154 0.010
Br 0.879 0.851 0.351
Br 0.971 0.990 0.661
Br 0.230 0.231 0.833
Br 0.928 0.916 0.169
Br 0.074 0.098 0.502
Br 0.639 0.993 0.993
Br 0.338 0.677 0.328
Br 0.013 0.313 0.668
Br 0.689 0.057 0.810
Br 0.598 0.918 0.500
Br 0.364 0.755 0.151
Br 0.746 0.436 0.825
Br 0.880 0.613 0.168
Br 0.575 0.233 0.501
K has 6 Br at 3.11–3.31 Å; Y has 6 Br at 2.74–2.84 Å; Ag has 4 Br at 2.74–2.82 Å; Au has 2 Br at 2.41 Å.

The lowest states of the two searches for KY6AgAu2Br22, in the potential:
group  atoms  Å³/atom  meV/atom
P1        64    31.82       0.0
P1        64    31.81       0.3
P1        64    31.81       0.3
P1        64    31.77       0.7
P1        32    31.96       1.7
P1        64    31.83       1.9
P1        64    34.22      10.7
P1        64    34.45      10.9
P1        32    34.38      10.9
P1        64    34.17      11.0
P1        64    34.27      11.1
P1        64    33.82      11.3

The lowest of them:
P1; a 9.024, b 12.419, c 18.857, α 99.7, β 90.3, γ 101.9
K 0.806 0.395 0.539
K 0.308 0.895 0.547
Y 0.937 0.219 0.311
Y 0.891 0.541 0.048
Y 0.015 0.814 0.946
Y 0.257 0.492 0.683
Y 0.081 0.158 0.554
Y 0.688 0.472 0.316
Y 0.441 0.725 0.313
Y 0.388 0.037 0.046
Y 0.527 0.314 0.939
Y 0.751 0.987 0.684
Y 0.593 0.660 0.554
Y 0.183 0.973 0.314
Ag 0.228 0.387 0.130
Ag 0.468 0.207 0.695
Au 0.292 0.462 0.868
Au 0.030 0.690 0.758
Au 0.611 0.895 0.129
Au 0.784 0.962 0.866
Br 0.397 0.489 0.266
Br 0.589 0.537 0.005
Br 0.809 0.190 0.630
Br 0.849 0.164 0.445
Br 0.733 0.706 0.355
Br 0.934 0.773 0.085
Br 0.377 0.623 0.813
Br 0.021 0.240 0.177
Br 0.968 0.582 0.910
Br 0.951 0.494 0.708
Br 0.158 0.386 0.540
Br 0.145 0.740 0.276
Br 0.821 0.314 0.990
Br 0.549 0.481 0.638
Br 0.549 0.452 0.446
Br 0.970 0.449 0.368
Br 0.191 0.555 0.075
Br 0.616 0.348 0.807
Br 0.808 0.499 0.184
Br 0.215 0.297 0.921
Br 0.189 0.273 0.705
Br 0.888 0.657 0.537
Br 0.895 0.984 0.266
Br 0.088 0.040 0.007
Br 0.316 0.688 0.628
Br 0.353 0.671 0.445
Br 0.229 0.205 0.358
Br 0.447 0.272 0.084
Br 0.868 0.124 0.812
Br 0.538 0.722 0.173
Br 0.470 0.081 0.909
Br 0.458 0.996 0.711
Br 0.662 0.888 0.538
Br 0.638 0.239 0.281
Br 0.314 0.813 0.988
Br 0.049 0.987 0.640
Br 0.061 0.953 0.448
Br 0.474 0.955 0.362
Br 0.694 0.059 0.077
Br 0.122 0.879 0.816
Br 0.297 0.011 0.183
Br 0.707 0.798 0.920
Br 0.709 0.768 0.701
Br 0.388 0.163 0.547
K has 7 or 8 Br at 3.16–3.67 Å; Y has 6 or 7 Br at 2.68–3.03 Å; Ag has 4 Br at 2.56–2.93 Å; Au has 2 Br at 2.39–2.41 Å.

The lowest states of the two searches for KY6Ag2AuBr22, in the potential:
group  atoms  Å³/atom  meV/atom
P1        64    30.90       0.0
P1        64    30.98       1.2
P1        64    30.84       1.4
Cm        64    31.22       1.6
P1        64    30.98       1.9
Cm        64    31.23       2.0
P1        64    30.98       2.1
P1        64    30.94       2.6
P1        64    31.00       2.6
P1        64    30.97       2.6
P1        64    31.69       4.1
P1        64    33.78       4.8

The lowest of them:
P1; a 8.140, b 9.777, c 27.313, α 91.5, β 90.1, γ 114.4
K 0.381 0.084 0.330
K 0.403 0.610 0.227
Y 0.149 0.611 0.603
Y 0.866 0.548 0.382
Y 0.149 0.110 0.593
Y 0.424 0.157 0.811
Y 0.171 0.648 0.991
Y 0.420 0.148 0.170
Y 0.649 0.611 0.603
Y 0.362 0.544 0.384
Y 0.648 0.110 0.593
Y 0.924 0.157 0.811
Y 0.669 0.648 0.992
Y 0.917 0.146 0.172
Ag 0.923 0.656 0.804
Ag 0.926 0.653 0.171
Ag 0.858 0.042 0.384
Ag 0.424 0.656 0.810
Au 0.076 0.961 0.973
Au 0.764 0.335 0.009
Br 0.988 0.790 0.551
Br 0.152 0.623 0.449
Br 0.493 0.299 0.644
Br 0.199 0.206 0.880
Br 0.439 0.686 0.061
Br 0.693 0.196 0.241
Br 0.805 0.424 0.551
Br 0.074 0.456 0.786
Br 0.366 0.954 0.975
Br 0.572 0.446 0.151
Br 0.989 0.838 0.352
Br 0.395 0.104 0.521
Br 0.210 0.248 0.407
Br 0.903 0.619 0.675
Br 0.270 0.854 0.830
Br 0.474 0.342 0.008
Br 0.263 0.861 0.206
Br 0.309 0.931 0.644
Br 0.147 0.104 0.743
Br 0.898 0.607 0.921
Br 0.638 0.086 0.104
Br 0.086 0.491 0.313
Br 0.488 0.790 0.551
Br 0.648 0.610 0.449
Br 0.993 0.298 0.644
Br 0.698 0.204 0.880
Br 0.943 0.692 0.062
Br 0.201 0.212 0.240
Br 0.304 0.423 0.551
Br 0.571 0.456 0.786
Br 0.778 0.953 0.975
Br 0.065 0.446 0.152
Br 0.521 0.829 0.346
Br 0.894 0.103 0.521
Br 0.722 0.248 0.406
Br 0.403 0.619 0.674
Br 0.775 0.854 0.830
Br 0.061 0.342 0.007
Br 0.787 0.853 0.199
Br 0.809 0.931 0.644
Br 0.647 0.104 0.743
Br 0.399 0.606 0.922
Br 0.141 0.094 0.103
Br 0.577 0.472 0.315
K has 7 or 8 Br at 3.16–3.74 Å; Y has 6 or 8 Br at 2.72–3.04 Å; Ag has 4 or 5 Br at 2.72–3.25 Å; Au has 2 Br at 2.39–2.40 Å.

The lowest of them:
P1; a 4.062, b 15.786, c 32.611, α 86.3, β 86.6, γ 90.0
K 0.886 0.235 0.049
K 0.604 0.603 0.669
K 0.529 0.865 0.836
K 0.921 0.735 0.971
Y 0.133 0.364 0.612
Y 0.319 0.653 0.193
Y 0.203 0.602 0.443
Y 0.035 0.598 0.814
Y 0.405 0.483 0.010
Y 0.733 0.358 0.380
Y 0.127 0.872 0.622
Y 0.316 0.138 0.201
Y 0.203 0.104 0.444
Y 0.052 0.114 0.785
Y 0.411 0.989 0.998
Y 0.731 0.856 0.385
Ag 0.643 0.098 0.588
Ag 0.562 0.373 0.764
Au 0.323 0.388 0.186
Au 0.314 0.902 0.204
Br 0.136 0.535 0.603
Br 0.518 0.496 0.849
Br 0.344 0.276 0.139
Br 0.730 0.665 0.385
Br 0.439 0.881 0.935
Br 0.796 0.216 0.243
Br 0.698 0.468 0.452
Br 0.379 0.085 0.064
Br 0.259 0.308 0.324
Br 0.604 0.369 0.673
Br 0.553 0.696 0.775
Br 0.660 0.355 0.554
Br 0.009 0.714 0.873
Br 0.843 0.601 0.142
Br 0.206 0.298 0.438
Br 0.928 0.088 0.960
Br 0.299 0.492 0.237
Br 0.676 0.645 0.499
Br 0.877 0.438 0.068
Br 0.239 0.493 0.366
Br 0.127 0.188 0.624
Br 0.068 0.504 0.744
Br 0.155 0.994 0.556
Br 0.524 0.086 0.845
Br 0.340 0.810 0.148
Br 0.731 0.163 0.385
Br 0.416 0.323 0.984
Br 0.794 0.702 0.246
Br 0.697 0.971 0.457
Br 0.391 0.645 0.036
Br 0.257 0.809 0.328
Br 0.609 0.963 0.660
Br 0.579 0.150 0.728
Br 0.646 0.786 0.583
Br 0.044 0.286 0.803
Br 0.837 0.067 0.156
Br 0.203 0.796 0.443
Br 0.932 0.528 0.953
Br 0.289 0.000 0.258
Br 0.678 0.161 0.498
Br 0.892 0.888 0.037
Br 0.237 0.991 0.372
Br 0.096 0.753 0.685
Br 0.060 0.946 0.770
K has 7 or 8 Br at 3.14–3.83 Å; Y has 6 or 8 Br at 2.70–3.11 Å; Ag has 5 or 6 Br at 2.72–3.06 Å; Au has 2 Br at 2.40–2.42 Å.

The lowest states of the two searches for KY4AgAuBr15, in the potential:
group  atoms  Å³/atom  meV/atom
Cm        22    32.08       0.0
Cm        22    32.11       0.9
P1        44    32.46       1.0
Cm        44    32.02       2.8
P1        44    32.52       4.1
P1        44    32.52       4.2
P1        44    30.24      12.0
P1        44    30.25      12.0
P1        44    30.25      12.1
P1        44    30.52      12.2
P1        44    33.26      14.3
P1        44    30.75      14.5

The lowest of them:
P1; a 4.115, b 6.757, c 26.673, α 92.4, β 90.0, γ 107.7
K 0.074 0.620 0.292
Y 0.588 0.655 0.947
Y 0.617 0.707 0.139
Y 0.332 0.134 0.418
Y 0.467 0.404 0.689
Ag 0.022 0.518 0.819
Au 0.398 0.265 0.552
Br 0.708 0.889 0.232
Br 0.509 0.496 0.044
Br 0.395 0.262 0.323
Br 0.981 0.436 0.168
Br 0.967 0.406 0.447
Br 0.688 0.848 0.389
Br 0.564 0.599 0.596
Br 0.231 0.931 0.509
Br 0.109 0.687 0.716
Br 0.225 0.930 0.973
Br 0.832 0.132 0.658
Br 0.390 0.249 0.782
Br 0.657 0.793 0.852
Br 0.246 0.967 0.109
Br 0.944 0.367 0.922
K has 7 Br at 3.17–3.56 Å; Y has 6 Br at 2.69–2.85 Å; Ag has 6 Br at 2.82–3.01 Å; Au has 2 Br at 2.40 Å.

The lowest states of the two searches for KY3AgAuBr12, in the potential:
group  atoms  Å³/atom  meV/atom
P1        18    33.34       0.0
P1        36    32.40       3.6
P1        18    33.09       4.3
P1        36    32.17       5.4
P1        36    33.14       6.8
P2        36    33.21       8.1
P1        18    31.79       8.6
P1        18    31.65       8.7
P1        18    32.23       8.9
P1        18    31.65       9.4
P1        18    31.70       9.4
P1        18    32.23      11.4

The lowest of them:
P1; a 6.599, b 7.110, c 12.799, α 90.0, β 90.0, γ 87.9
K 0.993 0.001 0.314
Y 0.493 0.000 0.987
Y 0.494 0.000 0.667
Y 0.495 0.500 0.496
Ag 0.496 0.501 0.189
Au 0.492 0.500 0.964
Br 0.731 0.670 0.651
Br 0.257 0.330 0.650
Br 0.204 0.301 0.974
Br 0.741 0.170 0.517
Br 0.257 0.852 0.822
Br 0.729 0.148 0.822
Br 0.721 0.180 0.132
Br 0.265 0.818 0.133
Br 0.250 0.830 0.515
Br 0.781 0.698 0.974
Br 0.250 0.365 0.344
Br 0.743 0.633 0.344
K has 6 Br at 3.17–3.30 Å; Y has 6 Br at 2.73–2.85 Å; Ag has 4 Br at 2.76–2.77 Å; Au has 2 Br at 2.42 Å.
